# Local structure and the atoms' vibrations: Be2VBr8, polymorph S65

The nominal charges in Be2VBr8 are Be +2, V +4 and Br -1.

Local structure and the atoms' vibrations of polymorph S65: near contacts, from the learned potential's harmonic phonons
| Pair | Contacts in the primitive cell | Mean length (Å) | Static variance (Å²) | Thermal σ² at 20 K (Å²) | At 300 K | Range of lengths (Å) | Range of σ² at 300 K |
| --- | --- | --- | --- | --- | --- | --- | --- |
| Be–Br | 16 | 2.179 | 0.0000 | 0.0044 | 0.0060 | 2.179 to 2.180 | 0.0059 to 0.0060 |
| V–Br | 8 | 2.280 | 0.0000 | 0.0015 | 0.0023 | 2.280 to 2.280 | 0.0023 to 0.0023 |

The atoms' vibrations in S65, where β is the reduced partition function ratio for a nominal isotope one unit heavier than the element's mean mass
| Element | Kinetic energy at 300 K (meV) | Mean force constant (N/m) | 1000 ln β per mass unit at 300 K | At 600 K |
| --- | --- | --- | --- | --- |
| Be | 55.07 | 128 | 62.93 | 16.88 |
| V | 46.06 | 310 | 5.42 | 1.41 |
| Br | 40.15 | 90 | 0.65 | 0.17 |

Limits and warnings
The motion is harmonic, so the peaks are symmetric. These values have no error bar of their own.
The potential has no spins, so magnetic order, its heat capacity and its coupling to the lattice are left out.
In S65 46% of the rms force at 600 K isn't harmonic, so its values at that temperature and above are rough.
No separate long-range electric term is added to the phonons, so the splitting of longitudinal from transverse optical modes is missing at Γ and rough near it.

Wall time and hardware
The phonons, the pair distributions and the neutron spectra together, in the learned potential, for S65 (22 atoms in the cell): 16 s on one H100 and 20 CPU cores, both shared with up to five other calculations.
